# Thermal expansion and heat capacity: CeV3SbF20, polymorph F2

The nominal charges in CeV3SbF20 are Ce +3, V +4, Sb +5 and F -1.

Thermal expansion and heat capacity of polymorph F2, from harmonic phonons in the learned potential
Polymorph F2's values are those of ordering F2-1 (P-1, 50 atoms) alone. It stands for 100% of the weight at 300 K, which is its own and that of any other orderings that weren't calculated and are assigned to it. It is periodic, so disorder among the sites isn't included.
| At 300 K | Value | Error bar | The bar covers |
| --- | --- | --- | --- |
| Volume expansion, first order (10⁻⁶/K) | 56.5 | ±5.0 | supercell, mesh and strain; the two theories |
| Volume expansion, quasi-harmonic over volume (10⁻⁶/K) | 51.6 | ±5.6 | the two theories; the fit's range |
| Grüneisen parameter, αBV/Cv | 0.49 | ±0.04 | supercell, mesh and strain; the two theories |
| Cp (J/(K mol of atoms)) | 20.11 | ±0.03 | supercell, mesh and strain; the expansion's bar |
| Vibrational entropy (J/(K mol of atoms)) | 24.18 | ±0.01 | supercell, mesh and strain |
| Static bulk modulus (GPa) | 20.0 | ±0.3 | supercell, mesh and strain |
| Bulk modulus, quasi-harmonic over volume (GPa) | 22.0 | ±0.7 | the fit's range |
| Cp (J/(g K)) | 0.633 | ±0.001 | supercell, mesh and strain; the expansion's bar |
| Debye temperature of the hot limit, from the mean square frequency (K) | 717 | not calculated | nothing |

Linear expansion of F2 at 300 K, to first order (10⁻⁶/K)
| Run | Along a | Along b | Along c | Least principal value | Middle | Greatest |
| --- | --- | --- | --- | --- | --- | --- |
| Main | 23.4 | 36.5 | 6.2 | −1.7 | 8.0 | 50.2 |
| Repeated with other settings | 23.0 | 36.4 | 6.4 | −1.2 | 7.6 | 50.0 |

Against temperature
| T (K) | Volume expansion, first order (10⁻⁶/K) | Volume expansion, quasi-harmonic over volume (10⁻⁶/K) | Cp, first order (J/(g K)) | Bulk modulus, quasi-harmonic over volume (GPa) |
| --- | --- | --- | --- | --- |
| 100 | 37.5 | 33.7 | 0.316 | 21.9 |
| 200 | 50.8 | 46.3 | 0.525 | 21.9 |
| 300 | 56.5 | 51.6 | 0.633 | 22.0 |
| 400 | 59.3 | 53.9 | 0.691 | 22.0 |
| 600 | 61.7 | 55.6 | 0.747 | 22.0 |

Sources of the error bar on the first-order volume expansion of F2, added in quadrature
| Source | Arithmetic | Change (10⁻⁶/K) |
| --- | --- | --- |
| supercell, mesh and strain | 56.32 − 56.52 | −0.20 |
| the two theories | 51.57 − 56.52 | −4.95 |

Limits and warnings
No bar covers anharmonicity beyond the quasi-harmonic level or the functional's error.
The potential has no spins, so magnetic order, its heat capacity and its coupling to the lattice are left out.
In F2 49% of the rms force at 600 K isn't harmonic, so its values at that temperature and above are rough.
No separate long-range electric term is added to the phonons, so the splitting of longitudinal from transverse optical modes is missing at Γ and rough near it.
Values above room temperature assume that the phase survives.

Wall time and hardware
The relaxation and the phonons at rest, under strain and at each volume, with their tests, in the learned potential, for F2 (50 atoms in the cell): 211 s on one H100 and 20 CPU cores, both shared with up to five other calculations.
